# Local structure and the atoms' vibrations: LiAgH2O2, polymorph S3

The nominal charges in LiAgH2O2 are Li +1, Ag +1, H +1 and O -2.

Local structure and the atoms' vibrations of polymorph S3: near contacts, from the learned potential's harmonic phonons
| Pair | Contacts in the primitive cell | Mean length (Å) | Static variance (Å²) | Thermal σ² at 20 K (Å²) | At 300 K | Range of lengths (Å) | Range of σ² at 300 K |
| --- | --- | --- | --- | --- | --- | --- | --- |
| Li–H | 20 | 2.471 | 0.0268 | 0.0207 | 0.0269 | 2.244 to 2.685 | 0.0230 to 0.0330 |
| H–O | 8 | 0.968 | 0.0000 | 0.0048 | 0.0048 | 0.967 to 0.970 | 0.0048 to 0.0049 |
| Ag–H from 2.49 Å | 8 | 2.489 | 0.0000 | 0.0148 | 0.0161 | 2.486 to 2.492 | 0.0155 to 0.0168 |
| Ag–H from 2.79 Å | 4 | 2.787 | 0.0000 | 0.0189 | 0.0318 | 2.787 to 2.787 | 0.0318 to 0.0318 |
| Ag–H from 3.05 Å | 4 | 3.050 | 0.0000 | 0.0220 | 0.0435 | 3.050 to 3.050 | 0.0435 to 0.0435 |
| Ag–H from 3.31 Å | 4 | 3.305 | 0.0000 | 0.0260 | 0.0452 | 3.305 to 3.305 | 0.0452 to 0.0452 |
| Li–O | 16 | 1.944 | 0.0027 | 0.0077 | 0.0105 | 1.875 to 2.005 | 0.0080 to 0.0125 |
| Ag–O | 8 | 2.084 | 0.0002 | 0.0027 | 0.0035 | 2.071 to 2.097 | 0.0034 to 0.0037 |

The atoms' vibrations in S3, where β is the reduced partition function ratio for a nominal isotope one unit heavier than the element's mean mass
| Element | Kinetic energy at 300 K (meV) | Mean force constant (N/m) | 1000 ln β per mass unit at 300 K | At 600 K |
| --- | --- | --- | --- | --- |
| H | 161.49 | 281 | 2363.85 | 957.75 |
| Li | 53.15 | 87 | 70.00 | 18.79 |
| O | 53.69 | 375 | 33.92 | 11.35 |
| Ag | 40.38 | 147 | 0.57 | 0.15 |

Limits and warnings
The motion is harmonic, so the peaks are symmetric. These values have no error bar of their own. In a shaken cell the potential's harmonic forces are 1.02 times r²SCAN+rVV10's, and σ² goes as the inverse square root of that ratio when cold and as its inverse when hot.
In S3 49% of the rms force at 100 K isn't harmonic, so its values at that temperature and above are rough.
No separate long-range electric term is added to the phonons, so the splitting of longitudinal from transverse optical modes is missing at Γ and rough near it.
A shell ends at the widest gap in its distances that begins within 1.35 times the shortest. For loose contacts a small change of structure can move that end far, so their counts and means can't be compared between polymorphs. The Li–H contacts stop at 2.685 Å, and the next is at 2.930 Å. The Ag–H contacts stop at 3.305 Å, and the next is at 3.639 Å.
Hydrogen's ln β is rough, since it is first order in a mass that doubles.

Wall time and hardware
The phonons, the pair distributions and the neutron spectra together, in the learned potential, for S3 (24 atoms in the cell): 22 s on one H100 and 20 CPU cores, both shared with up to five other calculations.
